# A search for the whole electrode reaction for F1-1: Cs6KTlZn6Au4Cl24

Its self-consistent runs, the preliminary ones and those for corrections included. Energies and band edges depend on the cutoff and k-points, and different programs and functionals share no zero
| Program | Functional | Cutoff (eV) | Cell | Å³/atom | k-points | Energy (eV) | Pressure (GPa) | Largest force (eV/Å) |
| --- | --- | --- | --- | --- | --- | --- | --- | --- |
| VASP | r2scan+rvv10 (spin) | 500 | Zn2Cl4 | 25.103 | 9 | −48.35465 |  | 0.0383 |
| VASP | r2scan+rvv10 | 600 | Zn2Cl4 | 23.560 | 6 | −48.38717 | 0.018 | 0.0022 |
| VASP | r2scan+rvv10 | 600 | Zn2Cl4 | 23.560 | 24 | −48.38867 | 0.075 | 0.0025 |
| VASP | r2scan+rvv10 (spin) | 500 | Cs2Au2Cl6 | 30.196 | 5 | −198.73638 |  | 0.2678 |
| VASP | r2scan+rvv10 | 600 | Cs2Au2Cl6 | 29.580 | 5 | −198.77892 | −0.001 | 0.0015 |
| VASP | r2scan+rvv10 | 600 | Cs2Au2Cl6 | 29.580 | 13 | −198.85752 | −0.034 | 0.1180 |
| VASP | r2scan+rvv10 | 600 | Cs2Au2Cl6 | 29.580 | 12 | −198.86251 | −0.042 | 0.1348 |
| VASP | r2scan+rvv10 (spin) | 500 | Cs2Zn2Cl6 | 27.883 | 6 | −122.31096 |  | 0.0456 |
| VASP | r2scan+rvv10 | 600 | Cs2Zn2Cl6 | 26.626 | 6 | −122.35594 | −0.039 | 0.0017 |
| VASP | r2scan+rvv10 | 600 | Cs2Zn2Cl6 | 26.626 | 15 | −122.35712 | 0.038 | 0.0005 |
| VASP | r2scan+rvv10 (spin) | 500 | K8Zn4Cl16 | 28.764 | 5 | −245.38208 |  | 0.0529 |
| VASP | r2scan+rvv10 | 600 | K8Zn4Cl16 | 27.341 | 3 | −245.51656 | 0.041 | 0.0111 |
| VASP | r2scan+rvv10 | 600 | K8Zn4Cl16 | 27.341 | 12 | −245.51984 | 0.087 | 0.0106 |
| VASP | r2scan+rvv10 (spin) | 500 | Zn2Tl4Cl8 | 29.852 | 8 | −291.70946 |  | 0.0364 |
| VASP | r2scan+rvv10 | 600 | Zn2Tl4Cl8 | 27.690 | 6 | −291.87777 | 0.032 | 0.0047 |
| VASP | r2scan+rvv10 | 600 | Zn2Tl4Cl8 | 27.720 | 6 | −291.87787 | −0.008 | 0.0012 |
| VASP | r2scan+rvv10 | 600 | Zn2Tl4Cl8 | 27.720 | 22 | −291.87077 | 0.061 | 0.0032 |
| VASP | r2scan+rvv10 (spin) | 500 | Li3Au1 | 15.498 | 8 | −63.04954 |  | 0.0000 |
| VASP | r2scan+rvv10 | 600 | Li3Au1 | 15.122 | 10 | −63.08870 | 0.014 | 0.0000 |
| VASP | r2scan+rvv10 | 600 | Li3Au1 | 15.122 | 72 | −63.06380 | −0.080 | 0.0000 |
| VASP | r2scan+rvv10 (spin) | 500 | Li1Cl1 | 16.998 | 10 | −14.03082 |  | 0.0000 |
| VASP | r2scan+rvv10 | 600 | Li1Cl1 | 16.451 | 10 | −14.03993 | −0.006 | 0.0000 |
| VASP | r2scan+rvv10 | 600 | Li1Cl1 | 16.451 | 35 | −14.04104 | 0.012 | 0.0000 |
| VASP | r2scan+rvv10 (spin) | 500 | Li26Tl6 | 18.381 | 3 | −428.03733 |  | 0.1076 |
| VASP | r2scan+rvv10 | 600 | Li26Tl6 | 18.016 | 3 | −428.42109 | 0.024 | 0.0071 |
| VASP | r2scan+rvv10 | 600 | Li26Tl6 | 18.016 | 10 | −428.09430 | −0.121 | 0.0305 |
| VASP | r2scan+rvv10 (spin) | 500 | Li2Zn2 | 14.240 | 10 | −25.86136 |  | 0.0000 |
| VASP | r2scan+rvv10 | 600 | Li2Zn2 | 14.127 | 10 | −25.86707 | 0.001 | 0.0000 |
| VASP | r2scan+rvv10 (spin) | 500 | Li2Zn2 | 14.127 | 22 | −25.86771 |  | 0.0000 |
| VASP | r2scan+rvv10 | 500 | Li2Zn2 | 14.127 | 22 | −25.86771 |  | 0.0000 |
| VASP | r2scan+rvv10 | 600 | Li2Zn2 | 14.127 | 73 | −25.89588 | −0.265 | 0.0000 |
| VASP | r2scan+rvv10 (spin) | 500 | Cs4Li8Cl12 | 26.116 | 5 | −258.73654 |  | 0.0319 |
| VASP | r2scan+rvv10 | 600 | Cs4Li8Cl12 | 25.252 | 5 | −258.84264 | −0.019 | 0.0079 |
| VASP | r2scan+rvv10 | 600 | Cs4Li8Cl12 | 25.252 | 12 | −258.84341 | −0.018 | 0.0076 |
| VASP | r2scan+rvv10 (spin) | 500 | Li30Au8 | 16.214 | 3 | −528.86465 |  | 0.0640 |
| VASP | r2scan+rvv10 | 600 | Li30Au8 | 16.263 | 4 | −529.34634 | −0.019 | 0.0036 |
| VASP | r2scan+rvv10 | 600 | Li30Au8 | 16.263 | 10 | −529.28410 | −0.140 | 0.0272 |
| VASP | r2scan+rvv10 (spin) | 500 | Li4Zn2Au1 | 14.618 | 8 | −84.53485 |  | 0.0392 |
| VASP | r2scan+rvv10 (spin) | 600 | Li4Zn2Au1 | 14.411 | 16 | −84.78572 | 0.051 | 0.0096 |
| VASP | r2scan+rvv10 (spin) | 600 | Li4Zn2Au1 | 14.412 | 16 | −84.78572 | 0.052 | 0.0095 |
| VASP | r2scan+rvv10 (spin) | 500 | Li4Zn2Au1 | 14.411 | 35 | −84.78110 |  | 0.0507 |
| VASP | r2scan+rvv10 | 500 | Li4Zn2Au1 | 14.411 | 35 | −84.78109 |  | 0.0517 |
| VASP | r2scan+rvv10 | 600 | Li4Zn2Au1 | 14.411 | 58 | −84.79161 | −0.034 | 0.0569 |
| VASP | r2scan+rvv10 (spin) | 500 | Cs3Li2Cl5 | 29.468 | 11 | −137.96952 |  | 0.0255 |
| VASP | r2scan+rvv10 | 600 | Cs3Li2Cl5 | 28.452 | 7 | −138.00820 | 0.025 | 0.0117 |
| VASP | r2scan+rvv10 | 600 | Cs3Li2Cl5 | 28.452 | 31 | −138.00931 | 0.048 | 0.0096 |
| VASP | r2scan+rvv10 (spin) | 500 | K1Cl1 | 31.008 | 8 | −18.44474 |  | 0.0000 |
| VASP | r2scan+rvv10 | 600 | K1Cl1 | 30.236 | 8 | −18.45050 | 0.006 | 0.0000 |
| VASP | r2scan+rvv10 | 600 | K1Cl1 | 30.236 | 20 | −18.45070 | 0.049 | 0.0000 |
| VASP | r2scan+rvv10 (spin) | 500 | Li3Tl1 | 18.099 | 8 | −65.79491 |  | 0.0000 |
| VASP | r2scan+rvv10 (spin) | 600 | Li3Tl1 | 18.146 | 10 | −65.77781 | −0.000 | 0.0000 |
| VASP | r2scan+rvv10 (spin) | 600 | Li3Tl1 | 18.147 | 10 | −65.77781 | −0.007 | 0.0000 |
| VASP | r2scan+rvv10 | 600 | Li3Tl1 | 18.146 | 72 | −65.81104 | −0.150 | 0.0000 |
| VASP | r2scan+rvv10 (spin) | 500 | Li3Zn4 | 13.921 | 8 | −47.61748 |  | 0.0573 |
| VASP | r2scan+rvv10 | 600 | Li3Zn4 | 13.824 | 16 | −47.61043 | 0.000 | 0.0030 |
| VASP | r2scan+rvv10 (spin) | 500 | Li3Zn4 | 13.824 | 35 | −47.55812 |  | 0.0856 |
| VASP | r2scan+rvv10 | 500 | Li3Zn4 | 13.824 | 35 | −47.55812 |  | 0.0858 |
| VASP | r2scan+rvv10 | 600 | Li3Zn4 | 13.824 | 58 | −47.57447 | −0.156 | 0.1069 |
| VASP | r2scan+rvv10 (spin) | 500 | Zn1Au1Li2 | 14.715 | 10 | −67.66255 |  | 0.0000 |
| VASP | r2scan+rvv10 | 600 | Zn1Au1Li2 | 14.367 | 10 | −67.68089 | 0.030 | 0.0000 |
| VASP | r2scan+rvv10 (spin) | 500 | Zn1Au1Li2 | 14.367 | 22 | −67.70902 |  | 0.0000 |
| VASP | r2scan+rvv10 | 500 | Zn1Au1Li2 | 14.367 | 22 | −67.70904 |  | 0.0000 |
| VASP | r2scan+rvv10 | 600 | Zn1Au1Li2 | 14.367 | 72 | −67.72073 | 0.326 | 0.0000 |
